# A search under pressure: Li2Pb3XeO9

DFT here is VASP in r²SCAN+rVV10.

S170 at 5 GPa, as DFT relaxed it:
P1; a 6.469, b 10.267, c 10.277, α 101.0, β 95.6, γ 105.2
Li 0.738 0.899 0.143
Li 0.859 0.494 0.664
Li 0.763 0.238 0.149
Li 0.855 0.828 0.663
Li 0.760 0.570 0.149
Li 0.841 0.158 0.664
Pb 0.265 0.074 0.724
Pb 0.748 0.354 0.902
Pb 0.283 0.977 0.072
Pb 0.266 0.407 0.722
Pb 0.748 0.687 0.899
Pb 0.287 0.311 0.075
Pb 0.264 0.739 0.720
Pb 0.749 0.022 0.901
Pb 0.285 0.641 0.072
Xe 0.545 0.394 0.431
Xe 0.533 0.750 0.432
Xe 0.024 0.981 0.366
O 0.938 0.240 0.005
O 0.615 0.475 0.777
O 0.331 0.280 0.874
O 0.932 0.352 0.739
O 0.993 0.330 0.318
O 0.232 0.211 0.600
O 0.587 0.091 0.494
O 0.636 0.042 0.093
O 0.290 0.831 0.183
O 0.938 0.573 0.005
O 0.612 0.809 0.776
O 0.328 0.612 0.870
O 0.931 0.688 0.738
O 0.992 0.642 0.313
O 0.203 0.538 0.596
O 0.985 0.295 0.424
O 0.640 0.374 0.096
O 0.265 0.161 0.184
O 0.933 0.904 0.006
O 0.612 0.141 0.779
O 0.324 0.944 0.871
O 0.931 0.023 0.738
O 0.570 0.074 0.373
O 0.208 0.875 0.598
O 0.977 0.632 0.428
O 0.636 0.702 0.092
O 0.271 0.496 0.187
Li has 3 or 4 O at 1.90–2.15 Å; Pb has 5 or 6 O at 2.05–2.28 Å; O–O contacts of 1.21 Å.

VASP's OSZICAR for S170 at 5 GPa, and the stress from its OUTCAR, to which the script adds a correction for the finite basis (the Pulay stress):
       N       E                     dE             d eps       ncg     rms          rms(c)
DAV:   1     0.786945678792E+04    0.78695E+04   -0.16120E+05 21368   0.261E+03
DAV:   2     0.165059950053E+04   -0.62189E+04   -0.57511E+04 19320   0.108E+03
DAV:   3    -0.353674822201E+03   -0.20043E+04   -0.18399E+04 20816   0.602E+02
DAV:   4    -0.891791681000E+03   -0.53812E+03   -0.51319E+03 31016   0.366E+02
DAV:   5    -0.934350686718E+03   -0.42559E+02   -0.40539E+02 31000   0.106E+02
DAV:   6    -0.936357919040E+03   -0.20072E+01   -0.19754E+01 31432   0.236E+01    0.390E+01
DAV:   7    -0.802024754378E+03    0.13433E+03   -0.46402E+01 29072   0.670E+01    0.250E+01
DAV:   8    -0.792317328331E+03    0.97074E+01   -0.52107E+01 31608   0.432E+01    0.158E+01
DAV:   9    -0.793146122490E+03   -0.82879E+00   -0.62122E+00 29608   0.110E+01    0.141E+01
DAV:  10    -0.793016865748E+03    0.12926E+00   -0.63288E+00 31880   0.186E+01    0.515E+00
DAV:  11    -0.792545204951E+03    0.47166E+00   -0.11333E+00 29808   0.916E+00    0.255E+00
DAV:  12    -0.792517933330E+03    0.27272E-01   -0.92668E-01 31152   0.477E+00    0.136E+00
DAV:  13    -0.792508428003E+03    0.95053E-02   -0.16405E-01 30288   0.307E+00    0.615E-01
DAV:  14    -0.792507514927E+03    0.91308E-03   -0.33397E-02 30152   0.151E+00    0.307E-01
DAV:  15    -0.792507962804E+03   -0.44788E-03   -0.12709E-02 30384   0.718E-01    0.204E-01
DAV:  16    -0.792507847487E+03    0.11532E-03   -0.24627E-03 30432   0.362E-01    0.147E-01
DAV:  17    -0.792507794713E+03    0.52775E-04   -0.13877E-03 29432   0.268E-01    0.564E-02
DAV:  18    -0.792507785543E+03    0.91700E-05   -0.41373E-04 28648   0.173E-01    0.279E-02
DAV:  19    -0.792507773962E+03    0.11580E-04   -0.48992E-05 17648   0.586E-02
   1 F= -.79250777E+03 E0= -.79250777E+03  d E =-.310799-105  mag=     6.0000
  in kB      47.21753    47.50253    47.55229    -0.12956     0.02340     0.03287
  external pressure =       47.42 kB  Pullay stress =        0.00 kB

S171 at 5 GPa, as DFT relaxed it:
P1; a 6.512, b 10.179, c 10.215, α 81.1, β 75.0, γ 79.9
Li 0.272 0.649 0.055
Li 0.345 0.138 0.632
Li 0.250 0.656 0.390
Li 0.360 0.137 0.964
Li 0.247 0.654 0.724
Li 0.347 0.138 0.299
Pb 0.797 0.724 0.288
Pb 0.268 0.899 0.850
Pb 0.781 0.077 0.404
Pb 0.794 0.726 0.622
Pb 0.269 0.897 0.183
Pb 0.780 0.078 0.736
Pb 0.799 0.726 0.956
Pb 0.272 0.899 0.516
Pb 0.780 0.075 0.071
Xe 0.505 0.425 0.377
Xe 0.524 0.430 0.727
Xe 0.038 0.370 0.982
O 0.126 0.015 0.688
O 0.453 0.792 0.001
O 0.830 0.927 0.252
O 0.146 0.708 0.903
O 0.093 0.303 0.656
O 0.796 0.610 0.473
O 0.045 0.420 0.291
O 0.444 0.069 0.460
O 0.765 0.204 0.552
O 0.128 0.017 0.021
O 0.450 0.790 0.337
O 0.821 0.930 0.586
O 0.146 0.707 0.230
O 0.473 0.360 0.082
O 0.801 0.611 0.806
O 0.052 0.419 0.612
O 0.444 0.068 0.792
O 0.743 0.201 0.891
O 0.127 0.015 0.355
O 0.448 0.789 0.670
O 0.832 0.929 0.917
O 0.141 0.712 0.566
O 0.084 0.303 0.334
O 0.776 0.612 0.142
O 0.493 0.476 0.045
O 0.445 0.065 0.129
O 0.758 0.200 0.221
Li has 3 or 4 O at 1.89–2.18 Å; Pb has 5 or 6 O at 2.05–2.26 Å; O–O contacts of 1.21 Å.

VASP's OSZICAR for S171 at 5 GPa, and the stress from its OUTCAR, to which the script adds a correction for the finite basis (the Pulay stress):
       N       E                     dE             d eps       ncg     rms          rms(c)
DAV:   1     0.784299217372E+04    0.78430E+04   -0.16140E+05 21416   0.261E+03
DAV:   2     0.164704553794E+04   -0.61959E+04   -0.57226E+04 19376   0.108E+03
DAV:   3    -0.350280029898E+03   -0.19973E+04   -0.18322E+04 20736   0.600E+02
DAV:   4    -0.890857906824E+03   -0.54058E+03   -0.51578E+03 31056   0.367E+02
DAV:   5    -0.933702575259E+03   -0.42845E+02   -0.40830E+02 30976   0.106E+02
DAV:   6    -0.935737994381E+03   -0.20354E+01   -0.20023E+01 31464   0.237E+01    0.390E+01
DAV:   7    -0.801759844918E+03    0.13398E+03   -0.44944E+01 29128   0.666E+01    0.250E+01
DAV:   8    -0.792239567949E+03    0.95203E+01   -0.51606E+01 31560   0.428E+01    0.158E+01
DAV:   9    -0.793047971406E+03   -0.80840E+00   -0.60385E+00 29768   0.108E+01    0.141E+01
DAV:  10    -0.792926435811E+03    0.12154E+00   -0.61792E+00 31496   0.184E+01    0.507E+00
DAV:  11    -0.792472212185E+03    0.45422E+00   -0.10959E+00 30064   0.906E+00    0.248E+00
DAV:  12    -0.792448315895E+03    0.23896E-01   -0.89541E-01 31312   0.474E+00    0.139E+00
DAV:  13    -0.792437966295E+03    0.10350E-01   -0.16136E-01 30144   0.305E+00    0.591E-01
DAV:  14    -0.792437590078E+03    0.37622E-03   -0.33773E-02 29904   0.150E+00    0.299E-01
DAV:  15    -0.792438097246E+03   -0.50717E-03   -0.12351E-02 30488   0.739E-01    0.223E-01
DAV:  16    -0.792437914670E+03    0.18258E-03   -0.22261E-03 30448   0.366E-01    0.158E-01
DAV:  17    -0.792437826480E+03    0.88190E-04   -0.15297E-03 29336   0.277E-01    0.555E-02
DAV:  18    -0.792437825743E+03    0.73695E-06   -0.42131E-04 28600   0.182E-01    0.258E-02
DAV:  19    -0.792437814944E+03    0.10799E-04   -0.46417E-05 16800   0.582E-02
   1 F= -.79243781E+03 E0= -.79243781E+03  d E =-.102320E-84  mag=     6.0000
  in kB      48.10925    48.13304    47.75491    -0.15131    -0.07748    -0.03642
  external pressure =       48.00 kB  Pullay stress =        0.00 kB

S1052 at 5 GPa, as DFT relaxed it:
P1; a 3.357, b 9.229, c 13.338, α 98.1, β 90.6, γ 90.3
Li 0.343 0.559 0.946
Li 0.327 0.500 0.539
Li 0.184 0.846 0.004
Li 0.311 0.384 0.123
Pb 0.843 0.299 0.882
Pb 0.350 0.990 0.787
Pb 0.836 0.670 0.763
Pb 0.811 0.331 0.313
Pb 0.319 0.005 0.251
Pb 0.815 0.690 0.175
Xe 0.325 0.067 0.539
Xe 0.827 0.710 0.468
O 0.338 0.356 0.980
O 0.839 0.528 0.872
O 0.863 0.062 0.885
O 0.824 0.374 0.571
O 0.335 0.789 0.860
O 0.333 0.593 0.673
O 0.351 0.225 0.775
O 0.838 0.883 0.700
O 0.844 0.346 0.658
O 0.319 0.403 0.406
O 0.813 0.468 0.192
O 0.815 0.093 0.343
O 0.661 0.147 0.062
O 0.326 0.777 0.278
O 0.309 0.676 0.070
O 0.297 0.232 0.217
O 0.837 0.922 0.147
O 0.393 0.063 0.034
Li has 4 O at 1.85–2.27 Å; Pb has 6 O at 2.09–2.32 Å; O–O contacts of 1.21 Å.

VASP's OSZICAR for S1052 at 5 GPa, and the stress from its OUTCAR, to which the script adds a correction for the finite basis (the Pulay stress):
       N       E                     dE             d eps       ncg     rms          rms(c)
DAV:   1     0.508889254333E+04    0.50889E+04   -0.11091E+05 17536   0.261E+03
DAV:   2     0.108715644019E+04   -0.40017E+04   -0.36680E+04 15536   0.111E+03
DAV:   3    -0.263750831888E+03   -0.13509E+04   -0.12411E+04 16880   0.583E+02
DAV:   4    -0.601187634725E+03   -0.33744E+03   -0.32290E+03 24128   0.361E+02
DAV:   5    -0.624467811929E+03   -0.23280E+02   -0.22557E+02 24072   0.989E+01
DAV:   6    -0.625467190321E+03   -0.99938E+00   -0.98894E+00 24808   0.207E+01    0.327E+01
DAV:   7    -0.533928593788E+03    0.91539E+02   -0.45860E+01 22504   0.657E+01    0.202E+01
DAV:   8    -0.528087313952E+03    0.58413E+01   -0.26744E+01 25128   0.360E+01    0.128E+01
DAV:   9    -0.528347943958E+03   -0.26063E+00   -0.36509E+00 23976   0.102E+01    0.110E+01
DAV:  10    -0.528058424681E+03    0.28952E+00   -0.33231E+00 22624   0.155E+01    0.273E+00
DAV:  11    -0.527985653599E+03    0.72771E-01   -0.54983E-01 23552   0.678E+00    0.148E+00
DAV:  12    -0.527985224317E+03    0.42928E-03   -0.16839E-01 24496   0.231E+00    0.996E-01
DAV:  13    -0.527989907821E+03   -0.46835E-02   -0.52811E-02 23952   0.211E+00    0.818E-01
DAV:  14    -0.527986397957E+03    0.35099E-02   -0.13290E-02 23784   0.108E+00    0.312E-01
DAV:  15    -0.527986386341E+03    0.11615E-04   -0.84013E-03 23912   0.599E-01    0.166E-01
DAV:  16    -0.527986470222E+03   -0.83881E-04   -0.18639E-03 21824   0.334E-01    0.118E-01
DAV:  17    -0.527986405982E+03    0.64240E-04   -0.32610E-04 22048   0.170E-01    0.550E-02
DAV:  18    -0.527986368869E+03    0.37113E-04   -0.26064E-04 22232   0.138E-01    0.302E-02
DAV:  19    -0.527986374537E+03   -0.56683E-05   -0.95133E-05 21072   0.754E-02    0.199E-02
DAV:  20    -0.527986379557E+03   -0.50198E-05   -0.90997E-06 10648   0.488E-02
   1 F= -.52798638E+03 E0= -.52798638E+03  d E =-.195615E-14  mag=     4.0000
  in kB      46.52942    48.56047    48.14892    -0.05253     0.07138     0.06886
  external pressure =       47.75 kB  Pullay stress =        0.00 kB

Xe at 5 GPa, as DFT relaxed it:
P63/mmc; a 3.840, b 3.840, c 6.273, α 90.0, β 90.0, γ 120.0
Xe 2d 0.333 0.667 0.750
.

VASP's OSZICAR for Xe at 5 GPa, and the stress from its OUTCAR, to which the script adds a correction for the finite basis (the Pulay stress):
       N       E                     dE             d eps       ncg     rms          rms(c)
DAV:   1    -0.464928151126E+02   -0.46493E+02   -0.40876E-01  3696   0.211E+00    0.617E-01
DAV:   2    -0.464923345380E+02    0.48057E-03   -0.66247E-03  5328   0.263E-01    0.400E-01
DAV:   3    -0.464923951318E+02   -0.60594E-04   -0.21576E-03  4096   0.129E-01    0.326E-02
DAV:   4    -0.464923833097E+02    0.11822E-04   -0.11567E-04  5280   0.284E-02    0.265E-02
DAV:   5    -0.464923905979E+02   -0.72882E-05   -0.74568E-06  4528   0.105E-02    0.187E-03
DAV:   6    -0.464923902577E+02    0.34024E-06   -0.84300E-08  4336   0.101E-03
   1 F= -.46492390E+02 E0= -.46492390E+02  d E =-.128851E-14
  in kB      49.85744    49.85744    49.84546     0.00000     0.00000     0.00000
  external pressure =       49.85 kB  Pullay stress =        0.00 kB

PbO2 at 5 GPa, as DFT relaxed it:
Pbcn; a 5.055, b 5.761, c 5.377, α 90.0, β 90.0, γ 90.0
Pb 4c 0.500 0.692 0.750
O 8d 0.263 0.583 0.436
Pb has 6 O at 2.11–2.23 Å.

VASP's OSZICAR for PbO2 at 5 GPa, and the stress from its OUTCAR, to which the script adds a correction for the finite basis (the Pulay stress):
       N       E                     dE             d eps       ncg     rms          rms(c)
DAV:   1    -0.280429787645E+03   -0.28043E+03   -0.28295E+00  5480   0.222E+01    0.138E+00
DAV:   2    -0.280432028776E+03   -0.22411E-02   -0.19040E-01  7408   0.576E+00    0.690E-01
DAV:   3    -0.280433662601E+03   -0.16338E-02   -0.13577E-02  6800   0.155E+00    0.201E-01
DAV:   4    -0.280434042924E+03   -0.38032E-03   -0.16815E-03  6736   0.467E-01    0.401E-02
DAV:   5    -0.280434047052E+03   -0.41286E-05   -0.11275E-04  6456   0.132E-01    0.238E-02
DAV:   6    -0.280434027007E+03    0.20046E-04   -0.35841E-05  5384   0.107E-01    0.523E-03
DAV:   7    -0.280434029706E+03   -0.26994E-05   -0.31254E-06  3264   0.327E-02
   1 F= -.28043403E+03 E0= -.28043380E+03  d E =-.457329E-03
  in kB      46.49587    46.39391    45.84797     0.00000     0.00000    -0.00000
  external pressure =       46.25 kB  Pullay stress =        0.00 kB

O at 5 GPa, as DFT relaxed it:
R-3m; a 2.916, b 2.916, c 10.126, α 90.0, β 90.0, γ 120.0
O 6c 0.333 0.667 0.726
O–O contacts of 1.21 Å.

VASP's OSZICAR for O at 5 GPa, and the stress from its OUTCAR, to which the script adds a correction for the finite basis (the Pulay stress):
       N       E                     dE             d eps       ncg     rms          rms(c)
DAV:   1     0.987221697649E+02    0.98722E+02   -0.63464E+03 74397   0.770E+02
DAV:   2    -0.969592516680E+01   -0.10842E+03   -0.92498E+02 86441   0.302E+02
DAV:   3    -0.157351062497E+02   -0.60392E+01   -0.59131E+01108405   0.722E+01
DAV:   4    -0.158234099863E+02   -0.88304E-01   -0.88229E-01 96760   0.106E+01
DAV:   5    -0.158253214980E+02   -0.19115E-02   -0.19113E-02106154   0.172E+00
DAV:   6    -0.158253726172E+02   -0.51119E-04   -0.51117E-04 99798   0.277E-01    0.593E+00
DAV:   7    -0.114487258053E+02    0.43766E+01   -0.71962E-01 95876   0.126E+01    0.424E+00
DAV:   8    -0.115430870012E+02   -0.94361E-01   -0.25549E-01114630   0.529E+00    0.212E+00
DAV:   9    -0.115108794800E+02    0.32208E-01   -0.12030E-01110122   0.346E+00    0.102E+00
DAV:  10    -0.115323197682E+02   -0.21440E-01   -0.29478E-02 98788   0.205E+00    0.332E-01
DAV:  11    -0.115330535024E+02   -0.73373E-03   -0.23299E-03104120   0.533E-01    0.127E-01
DAV:  12    -0.115330907643E+02   -0.37262E-04   -0.29894E-04 96830   0.224E-01    0.709E-02
DAV:  13    -0.115332136583E+02   -0.12289E-03   -0.12274E-04 89336   0.114E-01    0.131E-02
DAV:  14    -0.115332159972E+02   -0.23388E-05   -0.69914E-06109859   0.234E-02    0.740E-03
DAV:  15    -0.115332163223E+02   -0.32517E-06   -0.51556E-06104256   0.241E-02
   1 F= -.11533216E+02 E0= -.11533216E+02  d E =-.534075E-18  mag=     2.0001
  in kB      44.98551    44.98551    44.90451     0.00000    -0.00000    -0.00000
  external pressure =       44.96 kB  Pullay stress =        0.00 kB

Li2PbO3 at 5 GPa, as DFT relaxed it:
C2/c; a 5.227, b 9.157, c 5.343, α 90.0, β 109.3, γ 90.0
Li 4e 0.500 0.245 0.250
Li 4e 0.000 0.418 0.250
Pb 4e 0.500 0.410 0.750
O 4d 0.250 0.250 0.500
O 8f 0.751 0.082 0.498
Li has 6 O at 2.13–2.20 Å; Pb has 6 O at 2.12–2.20 Å.

VASP's OSZICAR for Li2PbO3 at 5 GPa, and the stress from its OUTCAR, to which the script adds a correction for the finite basis (the Pulay stress):
       N       E                     dE             d eps       ncg     rms          rms(c)
DAV:   1    -0.181378453811E+03   -0.18138E+03   -0.18016E+00  6760   0.165E+01    0.178E+00
DAV:   2    -0.181377983785E+03    0.47003E-03   -0.11488E-01  8040   0.340E+00    0.108E+00
DAV:   3    -0.181381561427E+03   -0.35776E-02   -0.12147E-02  7492   0.101E+00    0.167E-01
DAV:   4    -0.181382228353E+03   -0.66693E-03   -0.15281E-03  8224   0.534E-01    0.511E-02
DAV:   5    -0.181382410956E+03   -0.18260E-03   -0.71787E-05  7776   0.107E-01    0.183E-02
DAV:   6    -0.181382438824E+03   -0.27868E-04   -0.21028E-05  6584   0.515E-02    0.535E-03
DAV:   7    -0.181382437484E+03    0.13396E-05   -0.42693E-06  4712   0.226E-02
   1 F= -.18138244E+03 E0= -.18138244E+03  d E =-.103784E-10
  in kB      47.63873    47.99826    47.77506     0.00000    -0.00000    -0.78747
  external pressure =       47.80 kB  Pullay stress =        0.00 kB
